# Inelastic neutron scattering: HgXe2F6, polymorph S7

The nominal charges in HgXe2F6 are Hg +2, Xe +2 and F -1.

Inelastic neutron scattering of polymorph S7: peaks of a powder's coherent one-phonon spectrum at 20 K, from the learned potential's phonons, averaged over Q from 2 to 10 1/Å
A peak is a bin, 0.98 meV wide, that stands over three combined standard errors above the dip between it and any higher one. The search starts after the first bin that lies wholly above 0.1 THz, and at most the ten highest are listed.
| Energy (meV) | THz | S (fm² per meV and atom) | Standard error of S over ten batches of directions |
| --- | --- | --- | --- |
| 4.4 | 1.07 | 0.3697 | ±0.0115 |
| 15.2 | 3.68 | 0.2294 | ±0.0062 |
| 20.1 | 4.86 | 0.0642 | ±0.0019 |
| 24.0 | 5.81 | 0.0404 | ±0.0007 |
| 28.9 | 7.00 | 0.1196 | ±0.0028 |
| 54.4 | 13.16 | 0.0081 | ±0.0003 |
| 62.3 | 15.06 | 0.0831 | ±0.0031 |
| 72.1 | 17.43 | 0.0059 | ±0.0002 |

Limits and warnings
The bars cover the sampling alone. Incoherent scattering, absorption, scattering by several phonons and the modes' widths are left out, as is which Q and E an instrument can reach.
With the force constants interpolated between the supercell's own wave vectors, S7 has imaginary modes down to 0.33i THz, which are left out of any sum that meets them. At q = (1/2, 1/2, 0) in the conventional cell's reciprocal axes, interpolation gives 0.33i THz, and a supercell that holds that wave vector gives 0.14i THz. So the potential has a weak instability there, and values that hang on the lowest modes are unsure.
In S7 58% of the rms force at 600 K isn't harmonic, so its values at that temperature and above are rough.
For Hg in S7 42% of the rms force isn't harmonic at 300 K, so that element's motion is rough from there.
No separate long-range electric term is added to the phonons, so the splitting of longitudinal from transverse optical modes is missing at Γ and rough near it.
Neutrons are strongly absorbed by natural Hg, and that absorption is left out.

Wall time and hardware
The phonons, the pair distributions and the neutron spectra together, in the learned potential, for S7 (54 atoms in the cell): 119 s on one H100 and 20 CPU cores, both shared with up to five other calculations.
